# A search for the voltage window for S8: In4TeCl16

Its self-consistent runs, the preliminary ones and those for corrections included. Energies and band edges depend on the cutoff and k-points, and different programs and functionals share no zero
| Program | Functional | Cutoff (eV) | Cell | Å³/atom | k-points | Energy (eV) | Pressure (GPa) | Largest force (eV/Å) |
| --- | --- | --- | --- | --- | --- | --- | --- | --- |
| VASP | r2scan+rvv10 (spin) | 500 | In2Cl6 | 28.165 | 10 | −90.39908 |  | 0.0186 |
| VASP | r2scan+rvv10 | 600 | In2Cl6 | 26.297 | 7 | −90.45019 | −0.010 | 0.0026 |
| VASP | r2scan+rvv10 | 600 | In2Cl6 | 26.297 | 33 | −90.45183 | 0.076 | 0.0034 |
| VASP | r2scan+rvv10 (spin) | 500 | Te8Cl32 | 33.565 | 4 | −416.43815 |  | 0.1289 |
| VASP | r2scan+rvv10 | 600 | Te8Cl32 | 29.219 | 2 | −417.06183 | −0.003 | 0.0088 |
| VASP | r2scan+rvv10 | 600 | Te8Cl32 | 29.219 | 8 | −417.07422 | 0.060 | 0.0093 |
| VASP | r2scan+rvv10 (spin) | 500 | Li1Cl1 | 16.998 | 10 | −14.03082 |  | 0.0000 |
| VASP | r2scan+rvv10 | 600 | Li1Cl1 | 16.451 | 10 | −14.03993 | −0.006 | 0.0000 |
| VASP | r2scan+rvv10 | 600 | Li1Cl1 | 16.451 | 35 | −14.04104 | 0.012 | 0.0000 |
| VASP | r2scan+rvv10 (spin) | 500 | Te12Cl8 | 33.169 | 6 | −356.91518 |  | 0.1134 |
| VASP | r2scan+rvv10 | 600 | Te12Cl8 | 30.957 | 4 | −357.20113 | −0.019 | 0.0078 |
| VASP | r2scan+rvv10 | 600 | Te12Cl8 | 30.957 | 14 | −357.11769 | 0.073 | 0.0641 |
| VASP | r2scan+rvv10 (spin) | 500 | Li1In1Cl4 | 25.214 | 13 | −59.14906 |  | 0.0263 |
| VASP | r2scan+rvv10 | 600 | Li1In1Cl4 | 22.971 | 9 | −59.21471 | 0.012 | 0.0060 |
| VASP | r2scan+rvv10 | 600 | Li1In1Cl4 | 22.946 | 9 | −59.21472 | 0.005 | 0.0018 |
| VASP | r2scan+rvv10 | 600 | Li1In1Cl4 | 22.946 | 40 | −59.21562 | 0.072 | 0.0007 |
